# HSE06 under pressure for S1: Mg5Sb4S2O9

Its self-consistent runs, the preliminary ones and those for corrections included. Energies and band edges depend on the cutoff and k-points, and different programs and functionals share no zero. A gap that is reported also takes in k-points off these meshes
| Program | Functional | Cutoff (eV) | Cell | Å³/atom | k-points | Energy (eV) | Band edges on its mesh (eV) | Pressure (GPa) | Largest force (eV/Å) |
| --- | --- | --- | --- | --- | --- | --- | --- | --- | --- |
| Our DFT code | r2scan+rvv10 | 500 | Mg10Sb8O18S4 | 16.155 | 37 | −85119.37714 | 6.1819 8.9131 | 0.036 | 0.0007 |
| Our DFT code | r2scan+rvv10 | 500 | Mg10Sb8O18S4 | 16.317 | 37 | −85119.35698 | 6.0513 8.7990 | −0.503 | 0.0008 |
| Our DFT code | r2scan+rvv10 | 500 | Mg10Sb8O18S4 | 16.317 | 37 | −85119.36603 | 6.0609 8.8101 | −0.219 | 0.0011 |
| Our DFT code | r2scan+rvv10 | 500 | Mg10Sb8O18S4 | 16.317 | 37 | −85119.36141 | 6.0488 8.8028 | −0.436 | 0.0009 |
| Our DFT code | r2scan+rvv10 | 500 | Mg10Sb8O18S4 | 16.155 | 37 | −85119.36814 | 6.1744 8.8909 | 0.100 | 0.0011 |
| Our DFT code | r2scan+rvv10 | 500 | Mg10Sb8O18S4 | 16.155 | 37 | −85119.36136 | 6.1582 8.9016 | 0.097 | 0.0006 |
| Our DFT code | r2scan+rvv10 | 500 | Mg10Sb8O18S4 | 16.155 | 37 | −85119.36676 | 6.1908 8.9183 | 0.028 | 0.0007 |
| Our DFT code | r2scan+rvv10 | 500 | Mg10Sb8O18S4 | 15.835 | 37 | −85119.34772 | 6.4429 9.1359 | 0.789 | 0.0009 |
| Our DFT code | r2scan+rvv10 | 500 | Mg10Sb8O18S4 | 16.481 | 37 | −85119.34948 | 5.9319 8.6979 | −0.614 | 0.0013 |
| Our DFT code | hse06 | 500 | Mg10Sb8O18S4 | 16.155 | 6 | −84998.12457 | 5.8181 9.1929 |  |  |
| Our DFT code | r2scan+rvv10 | 500 | Mg10Sb8O18S4 | 15.835 | 10 | −85119.34782 | 6.4267 9.2260 |  |  |
| Our DFT code | r2scan+rvv10 | 500 | Mg10Sb8O18S4 | 16.155 | 10 | −85119.37730 | 6.1658 9.0085 |  |  |
| Our DFT code | r2scan+rvv10 | 500 | Mg10Sb8O18S4 | 16.481 | 10 | −85119.34952 | 5.9150 8.7942 |  |  |
| Our DFT code | hse06 | 500 | Mg10Sb8O18S4 | 15.835 | 6 | −84998.01989 | 6.0799 9.4205 |  |  |
| Our DFT code | hse06 | 500 | Mg10Sb8O18S4 | 16.155 | 6 | −84998.14658 | 5.8234 9.2129 |  |  |
| Our DFT code | hse06 | 500 | Mg10Sb8O18S4 | 16.481 | 6 | −84998.21971 | 5.5771 9.0096 |  |  |
